# Searches of neighbouring compositions: TiXeO3

DFT here is VASP in r²SCAN+rVV10. “The potential” is a learned interatomic potential.

Ti3Xe2O8, as DFT relaxed it:
P1; a 4.764, b 7.048, c 16.002, α 96.2, β 95.0, γ 96.9
Ti 0.888 0.782 0.961
Ti 0.102 0.154 0.100
Ti 0.769 0.487 0.100
Ti 0.435 0.820 0.100
Ti 0.221 0.449 0.961
Ti 0.555 0.116 0.961
Xe 0.411 0.026 0.561
Xe 0.459 0.566 0.719
Xe 0.362 0.552 0.359
Xe 0.851 0.049 0.341
O 0.567 0.626 0.999
O 0.756 0.977 0.062
O 0.625 0.671 0.165
O 0.422 0.310 0.062
O 0.957 0.338 0.165
O 0.291 0.004 0.165
O 0.367 0.265 0.896
O 0.901 0.293 0.999
O 0.888 0.156 0.755
O 0.698 0.931 0.896
O 0.234 0.960 0.999
O 0.016 0.019 0.746
O 0.032 0.598 0.896
O 0.089 0.643 0.062
O 0.879 0.594 0.542
O 0.942 0.433 0.532
Ti has 6 O at 1.81–2.19 Å; O–O contacts of 1.21 Å; Ti–Ti contacts of 2.99 Å.

The relaxation of Ti3Xe2O8 on the coarser k-mesh, printed by the script:
step   energy/eV  volume/Å³  force/(eV/Å)  pressure/GPa  cycles
   1  -334.79523    539.579        0.2919         0.178      28
   2  -334.79764    530.458        0.2981          0.41      17
   3  -334.81834    528.581        0.0453         0.152      15
   4  -334.81813    531.961        0.0395        -0.067      15
   5  -334.82058    529.942        0.0086         0.033      15
   6  -334.82031    527.637        0.0098         0.062      16

VASP's OSZICAR for Ti3Xe2O8, on the final 5×4×2 k-mesh:
       N       E                     dE             d eps       ncg     rms          rms(c)
DAV:   1     0.413769038013E+04    0.41377E+04   -0.92785E+04 12792   0.169E+03
DAV:   2     0.603701979013E+03   -0.35340E+04   -0.33274E+04 19700   0.105E+03
DAV:   3    -0.323863079960E+03   -0.92757E+03   -0.88556E+03 22576   0.615E+02
DAV:   4    -0.460032126887E+03   -0.13617E+03   -0.13204E+03 22728   0.237E+02
DAV:   5    -0.474482904266E+03   -0.14451E+02   -0.14164E+02 22496   0.865E+01
DAV:   6    -0.476527616181E+03   -0.20447E+01   -0.20036E+01 22560   0.253E+01    0.430E+01
DAV:   7    -0.348207875420E+03    0.12832E+03   -0.40371E+01 21176   0.607E+01    0.259E+01
DAV:   8    -0.341452934937E+03    0.67549E+01   -0.16680E+02 22160   0.827E+01    0.306E+01
DAV:   9    -0.335491580020E+03    0.59614E+01   -0.36655E+01 21392   0.722E+01    0.108E+01
DAV:  10    -0.338932833967E+03   -0.34413E+01   -0.24194E+01 22136   0.349E+01    0.133E+01
DAV:  11    -0.335003175640E+03    0.39297E+01   -0.65208E+00 22608   0.239E+01    0.468E+00
DAV:  12    -0.334824315974E+03    0.17886E+00   -0.25092E+00 22584   0.107E+01    0.214E+00
DAV:  13    -0.334853589268E+03   -0.29273E-01   -0.37899E-01 21544   0.418E+00    0.104E+00
DAV:  14    -0.334851671021E+03    0.19182E-02   -0.50178E-02 22424   0.210E+00    0.955E-01
DAV:  15    -0.334833484583E+03    0.18186E-01   -0.97645E-02 22032   0.291E+00    0.528E-01
DAV:  16    -0.334832853232E+03    0.63135E-03   -0.29368E-02 20720   0.206E+00    0.533E-01
DAV:  17    -0.334829637491E+03    0.32157E-02   -0.55925E-03 22476   0.776E-01    0.345E-01
DAV:  18    -0.334827175713E+03    0.24618E-02   -0.34405E-03 22040   0.387E-01    0.214E-01
DAV:  19    -0.334825965283E+03    0.12104E-02   -0.21057E-03 21856   0.381E-01    0.193E-01
DAV:  20    -0.334825173042E+03    0.79224E-03   -0.58869E-04 21576   0.179E-01    0.155E-01
DAV:  21    -0.334824213225E+03    0.95982E-03   -0.76548E-04 19512   0.172E-01    0.102E-01
DAV:  22    -0.334823512811E+03    0.70041E-03   -0.89169E-04 18720   0.150E-01    0.663E-02
DAV:  23    -0.334823121488E+03    0.39132E-03   -0.50429E-04 18656   0.131E-01    0.394E-02
DAV:  24    -0.334822943568E+03    0.17792E-03   -0.35496E-04 18296   0.871E-02    0.236E-02
DAV:  25    -0.334822924004E+03    0.19564E-04   -0.18620E-04 17644   0.607E-02    0.124E-02
DAV:  26    -0.334822919028E+03    0.49755E-05   -0.10485E-05 10048   0.320E-02
   1 F= -.33482292E+03 E0= -.33482292E+03  d E =-.299467E-35  mag=     4.0002

Ti2XeO5, as DFT relaxed it:
P1; a 4.764, b 4.764, c 14.478, α 88.0, β 80.5, γ 77.9
Ti 0.070 0.127 0.235
Ti 0.992 0.627 0.390
Ti 0.492 0.127 0.390
Ti 0.570 0.627 0.235
Xe 0.957 0.873 0.966
Xe 0.111 0.874 0.659
O 0.263 0.877 0.348
O 0.298 0.377 0.278
O 0.206 0.377 0.462
O 0.615 0.455 0.812
O 0.355 0.877 0.164
O 0.706 0.877 0.462
O 0.451 0.292 0.813
O 0.855 0.377 0.164
O 0.763 0.377 0.348
O 0.798 0.877 0.278
Ti has 6 O at 1.81–2.20 Å; O–O contacts of 1.21 Å; Ti–Ti contacts of 2.99 Å.

The relaxation of Ti2XeO5 on the coarser k-mesh, printed by the script:
step   energy/eV  volume/Å³  force/(eV/Å)  pressure/GPa  cycles
   1  -203.66551    321.418        0.2833         0.193      30
   2  -203.66342    315.011        0.3021         0.587      16
   3  -203.67947    316.113         0.041         0.214      15
   4   -203.6789    318.021        0.0382        -0.083      16
   5  -203.68059    316.829        0.0073         0.028      15

VASP's OSZICAR for Ti2XeO5, on the final 5×5×2 k-mesh:
       N       E                     dE             d eps       ncg     rms          rms(c)
DAV:   1     0.263120730505E+04    0.26312E+04   -0.57887E+04  9392   0.168E+03
DAV:   2     0.343479287998E+03   -0.22877E+04   -0.21646E+04 15147   0.106E+03
DAV:   3    -0.211477777671E+03   -0.55496E+03   -0.53032E+03 16392   0.595E+02
DAV:   4    -0.287988137902E+03   -0.76510E+02   -0.74562E+02 17024   0.248E+02
DAV:   5    -0.294938609030E+03   -0.69505E+01   -0.68192E+01 16712   0.772E+01
DAV:   6    -0.295794452439E+03   -0.85584E+00   -0.84123E+00 16856   0.231E+01    0.350E+01
DAV:   7    -0.212661210622E+03    0.83133E+02   -0.25530E+01 15600   0.614E+01    0.209E+01
DAV:   8    -0.207929296050E+03    0.47319E+01   -0.10615E+02 16392   0.843E+01    0.239E+01
DAV:   9    -0.204183423981E+03    0.37459E+01   -0.26420E+01 16141   0.814E+01    0.740E+00
DAV:  10    -0.207387257943E+03   -0.32038E+01   -0.15430E+01 16768   0.314E+01    0.123E+01
DAV:  11    -0.203671073125E+03    0.37162E+01   -0.67866E+00 16552   0.292E+01    0.313E+00
DAV:  12    -0.203686497028E+03   -0.15424E-01   -0.18490E+00 17160   0.115E+01    0.197E+00
DAV:  13    -0.203697025659E+03   -0.10529E-01   -0.20090E-01 15784   0.439E+00    0.865E-01
DAV:  14    -0.203698599639E+03   -0.15740E-02   -0.23697E-02 16432   0.160E+00    0.830E-01
DAV:  15    -0.203688552171E+03    0.10047E-01   -0.51917E-02 16456   0.267E+00    0.326E-01
DAV:  16    -0.203689791205E+03   -0.12390E-02   -0.14043E-02 16064   0.183E+00    0.431E-01
DAV:  17    -0.203686784148E+03    0.30071E-02   -0.22721E-03 16904   0.724E-01    0.272E-01
DAV:  18    -0.203684034558E+03    0.27496E-02   -0.34260E-03 16456   0.667E-01    0.163E-01
DAV:  19    -0.203683292013E+03    0.74255E-03   -0.87573E-04 16936   0.214E-01    0.148E-01
DAV:  20    -0.203681952514E+03    0.13395E-02   -0.11387E-03 15880   0.249E-01    0.124E-01
DAV:  21    -0.203681209522E+03    0.74299E-03   -0.20758E-03 16309   0.365E-01    0.540E-02
DAV:  22    -0.203681106556E+03    0.10297E-03   -0.45908E-04 14288   0.138E-01    0.512E-02
DAV:  23    -0.203681045264E+03    0.61292E-04   -0.93217E-05 13600   0.753E-02    0.309E-02
DAV:  24    -0.203681036215E+03    0.90491E-05   -0.10404E-04 15328   0.110E-01    0.110E-02
DAV:  25    -0.203681037071E+03   -0.85625E-06   -0.14135E-05  8744   0.395E-02
   1 F= -.20368104E+03 E0= -.20368104E+03  d E =-.278755E-20  mag=     2.0000

O, as DFT relaxed it:
C2/m; a 5.628, b 3.272, c 4.215, α 90.0, β 121.6, γ 90.0
O 4i 0.521 0.500 0.156
O–O contacts of 1.21 Å.

The relaxation of O on the coarser k-mesh, printed by the script:
step  energy/eV  volume/Å³  force/(eV/Å)  pressure/GPa  cycles
   1    -11.602     37.096        1.6861          -3.3      19
   2   -11.6032     36.359        1.6812        -3.323      12
   3   -11.6108     32.084        1.4125         -2.62      13
   4  -11.61164     31.813        1.3278         3.004      12
   5  -11.62405     36.474        0.3525        -0.935      14
   6  -11.62739     34.811        0.1658        -0.515      12
   7  -11.62689     31.366        0.0635          0.44      13
   8  -11.63092     33.064        0.2554        -0.515      13
   9  -11.63252     32.194          0.31        -0.506      11
  10  -11.63317      32.34        0.2846         0.635      12
  11  -11.63546     32.888        0.1296        -0.302      12
  12  -11.63578     32.996        0.1049        -0.259      11
  13  -11.63597     33.188        0.0408        -0.013      12
  14  -11.63599     33.132        0.0681        -0.212      12
  15  -11.63602     33.067        0.0033        -0.077      12

VASP's OSZICAR for O, on the final 13×12×9 k-mesh:
       N       E                     dE             d eps       ncg     rms          rms(c)
DAV:   1     0.924235647541E+02    0.92424E+02   -0.62849E+03 53452   0.767E+02
DAV:   2    -0.907791210461E+01   -0.10150E+03   -0.86574E+02 66642   0.289E+02
DAV:   3    -0.157691580468E+02   -0.66912E+01   -0.65895E+01 77135   0.691E+01
DAV:   4    -0.158821617961E+02   -0.11300E+00   -0.11291E+00 70098   0.115E+01
DAV:   5    -0.158847938028E+02   -0.26320E-02   -0.26316E-02 74327   0.192E+00
DAV:   6    -0.158848736422E+02   -0.79839E-04   -0.79832E-04 71868   0.349E-01    0.607E+00
DAV:   7    -0.115517172039E+02    0.43332E+01   -0.76151E-01 62070   0.124E+01    0.411E+00
DAV:   8    -0.116418191505E+02   -0.90102E-01   -0.29687E-01 72993   0.553E+00    0.193E+00
DAV:   9    -0.116138669976E+02    0.27952E-01   -0.87754E-02 82262   0.281E+00    0.983E-01
DAV:  10    -0.116348088133E+02   -0.20942E-01   -0.29323E-02 63256   0.196E+00    0.320E-01
DAV:  11    -0.116356508502E+02   -0.84204E-03   -0.21245E-03 70067   0.524E-01    0.127E-01
DAV:  12    -0.116357506464E+02   -0.99796E-04   -0.32597E-04 62289   0.226E-01    0.687E-02
DAV:  13    -0.116358714307E+02   -0.12078E-03   -0.10593E-04 60684   0.107E-01    0.123E-02
DAV:  14    -0.116358758761E+02   -0.44454E-05   -0.63748E-06 76452   0.201E-02    0.783E-03
DAV:  15    -0.116358775568E+02   -0.16807E-05   -0.58867E-06 61994   0.245E-02    0.395E-03
DAV:  16    -0.116358774817E+02    0.75140E-07   -0.82432E-07 63200   0.829E-03
   1 F= -.11635877E+02 E0= -.11635877E+02  d E =-.855433E-19  mag=     2.0000

The lowest states of the two searches for Ti3Xe2O8, in the potential:
group  atoms  Å³/atom  meV/atom
P1        26    20.75       0.0
P1        26    20.94       0.1
P1        26    20.80       0.2
P1        26    20.81       0.2
P1        26    21.38       1.1
P1        26    21.27       1.1
P1        52    20.39      66.5
P1        52    20.57      67.0
P1        52    20.71      67.0
P1        52    20.61      67.2
P1        52    20.44      67.2
P-1       52    20.56      67.5

The lowest of them:
P1; a 4.770, b 7.035, c 16.353, α 96.0, β 95.0, γ 96.4
Ti 0.889 0.784 0.964
Ti 0.102 0.153 0.098
Ti 0.768 0.487 0.098
Ti 0.435 0.820 0.098
Ti 0.222 0.450 0.964
Ti 0.555 0.117 0.964
Xe 0.412 0.023 0.558
Xe 0.458 0.566 0.721
Xe 0.357 0.554 0.355
Xe 0.851 0.050 0.339
O 0.568 0.627 0.001
O 0.756 0.977 0.062
O 0.624 0.671 0.162
O 0.422 0.310 0.062
O 0.957 0.337 0.162
O 0.290 0.004 0.162
O 0.368 0.267 0.900
O 0.902 0.294 0.001
O 0.891 0.152 0.756
O 0.699 0.933 0.900
O 0.234 0.961 0.001
O 0.022 0.015 0.747
O 0.033 0.600 0.900
O 0.089 0.644 0.062
O 0.875 0.592 0.539
O 0.938 0.430 0.529
Ti has 6 O at 1.81–2.17 Å; O–O contacts of 1.21 Å; Ti–Ti contacts of 2.98 Å.

The lowest states of the two searches for Ti2Xe3O7, in the potential:
group  atoms  Å³/atom  meV/atom
P1        48    26.26       0.0
P1        48    27.27       0.1
P1        48    26.12       0.4
P1        48    26.15       0.4
P1        48    27.24       0.7
P1        48    26.85       0.8
P1        48    27.48       1.0
P1        48    27.57       1.1
P1        48    27.71       1.2
P1        48    27.57       1.3
P1        48    26.56       1.5
P1        48    27.42       1.8

The lowest of them:
P1; a 7.837, b 7.870, c 21.012, α 80.2, β 84.1, γ 81.9
Ti 0.849 0.299 0.433
Ti 0.215 0.180 0.419
Ti 0.967 0.917 0.434
Ti 0.597 0.061 0.419
Ti 0.349 0.799 0.434
Ti 0.715 0.680 0.419
Ti 0.468 0.418 0.433
Ti 0.097 0.561 0.418
Xe 0.002 0.094 0.638
Xe 0.849 0.243 0.041
Xe 0.013 0.896 0.217
Xe 0.056 0.643 0.778
Xe 0.004 0.395 0.218
Xe 0.062 0.121 0.854
Xe 0.690 0.581 0.636
Xe 0.374 0.005 0.027
Xe 0.493 0.611 0.218
Xe 0.543 0.911 0.779
Xe 0.505 0.114 0.209
Xe 0.547 0.372 0.855
O 0.791 0.074 0.473
O 0.396 0.028 0.379
O 0.020 0.155 0.381
O 0.211 0.504 0.619
O 0.145 0.781 0.381
O 0.524 0.039 0.604
O 0.920 0.698 0.472
O 0.773 0.905 0.379
O 0.440 0.523 0.049
O 0.318 0.454 0.077
O 0.207 0.678 0.938
O 0.138 0.547 0.950
O 0.168 0.950 0.474
O 0.044 0.323 0.472
O 0.291 0.572 0.473
O 0.896 0.529 0.379
O 0.520 0.656 0.381
O 0.498 0.189 0.612
O 0.645 0.280 0.380
O 0.184 0.660 0.605
O 0.419 0.199 0.471
O 0.273 0.405 0.378
O 0.809 0.745 0.082
O 0.961 0.733 0.063
O 0.779 0.805 0.929
O 0.704 0.678 0.945
O 0.668 0.449 0.473
O 0.544 0.823 0.472
Ti has 6 O at 1.84–2.09 Å; O–O contacts of 1.21 Å; Ti–Ti contacts of 2.89–3.02 Å.

The lowest states of the two searches for Ti2XeO5, in the potential:
group  atoms  Å³/atom  meV/atom
Cm        16    20.09       0.0
P1        16    20.21       2.9
P1        16    23.75       9.0
C2        32    18.49      17.7
P-1       64    18.49      17.7
P-1       64    18.75      18.7
Cm        64    18.71      18.8
P1        32    18.90      18.9
P-1       32    18.96      19.2
P-1       32    19.55      19.8
P-1       32    19.55      19.8
Cm        64    19.42      20.0

The lowest of them:
P1; a 4.770, b 4.770, c 14.673, α 88.0, β 80.7, γ 77.3
Ti 0.068 0.128 0.237
Ti 0.993 0.628 0.388
Ti 0.493 0.128 0.388
Ti 0.568 0.628 0.237
Xe 0.956 0.872 0.968
Xe 0.112 0.870 0.658
O 0.264 0.878 0.346
O 0.298 0.378 0.279
O 0.207 0.378 0.459
O 0.614 0.451 0.813
O 0.354 0.878 0.166
O 0.708 0.879 0.459
O 0.451 0.289 0.814
O 0.854 0.378 0.166
O 0.764 0.378 0.346
O 0.798 0.878 0.279
Ti has 6 O at 1.81–2.17 Å; O–O contacts of 1.21 Å; Ti–Ti contacts of 2.98 Å.

The lowest states of the two searches for TiXe2O4, in the potential:
group  atoms  Å³/atom  meV/atom
P1        56    29.77       0.0
P1        56    30.06       0.0
P1        56    28.16       0.2
P1        56    29.97       0.2
P1        56    28.29       0.7
P1        56    28.56       0.7
P1        56    28.59       0.8
P1        56    28.30       1.0
P1        56    27.85       1.2
P1        56    30.71       2.0
P1        56    30.85       2.3
P1        56    30.32       2.7

The lowest of them:
P1; a 5.964, b 7.416, c 37.827, α 85.3, β 88.4, γ 90.0
Ti 0.762 0.802 0.530
Ti 0.522 0.576 0.472
Ti 0.262 0.802 0.530
Ti 0.022 0.576 0.472
Ti 0.262 0.302 0.530
Ti 0.022 0.076 0.472
Ti 0.762 0.302 0.530
Ti 0.522 0.076 0.472
Xe 0.725 0.512 0.712
Xe 0.050 0.430 0.291
Xe 0.241 0.508 0.634
Xe 0.052 0.869 0.369
Xe 0.059 0.567 0.132
Xe 0.684 0.518 0.869
Xe 0.093 0.001 0.210
Xe 0.207 0.499 0.790
Xe 0.242 0.006 0.713
Xe 0.570 0.937 0.290
Xe 0.753 0.011 0.634
Xe 0.539 0.370 0.369
Xe 0.623 0.085 0.130
Xe 0.232 0.990 0.875
Xe 0.558 0.503 0.212
Xe 0.734 0.019 0.793
O 0.520 0.819 0.488
O 0.020 0.819 0.488
O 0.765 0.558 0.514
O 0.265 0.558 0.514
O 0.353 0.868 0.057
O 0.765 0.126 0.940
O 0.567 0.461 0.975
O 0.847 0.708 0.036
O 0.277 0.587 0.445
O 0.507 0.790 0.558
O 0.777 0.588 0.445
O 0.007 0.790 0.558
O 0.991 0.668 0.015
O 0.542 0.622 0.970
O 0.323 0.358 0.051
O 0.794 0.967 0.948
O 0.019 0.319 0.488
O 0.520 0.319 0.488
O 0.265 0.058 0.514
O 0.765 0.058 0.514
O 0.460 0.467 0.059
O 0.064 0.495 0.946
O 0.297 0.974 0.975
O 0.857 0.250 0.033
O 0.777 0.087 0.445
O 0.007 0.290 0.558
O 0.277 0.087 0.445
O 0.507 0.290 0.558
O 0.740 0.128 0.025
O 0.241 0.119 0.984
O 0.196 0.960 0.065
O 0.170 0.428 0.923
Ti has 6 O at 1.81–2.18 Å; O–O contacts of 1.21 Å; Ti–Ti contacts of 2.98 Å.

The lowest states of the two searches for Ti3XeO7, in the potential:
group  atoms  Å³/atom  meV/atom
P-1       44    18.74       0.0
P1        44    18.97       0.5
Pm        22    14.75      21.8
P1        22    14.75      22.2
Pm        22    20.71      25.0
P1        22    20.71      25.0
Pm        22    20.55      25.3
Pm        22    20.83      28.9
Pm        22    20.64      29.7
P1        22    22.76      31.0
P-1       22    14.04      33.6
Cm        22    14.11      41.8

The lowest of them:
P-1; a 6.068, b 10.496, c 14.466, α 106.9, β 96.3, γ 106.8
Ti 2i 0.682 0.560 0.103
Ti 2i 0.242 0.810 0.855
Ti 2i 0.818 0.440 0.897
Ti 2i 0.258 0.190 0.145
Ti 2i 0.556 0.820 0.080
Ti 2i 0.944 0.180 0.919
Xe 2i 0.645 0.240 0.596
Xe 2i 0.998 0.933 0.620
O 2i 0.800 0.772 0.147
O 2i 0.565 0.275 0.202
O 2i 0.067 0.470 0.836
O 2i 0.700 0.228 0.853
O 2i 0.934 0.725 0.798
O 2i 0.433 0.530 0.164
O 2i 0.774 0.549 0.495
O 2i 0.215 0.172 0.014
O 2i 0.068 0.392 0.989
O 2i 0.666 0.009 0.142
O 2i 0.285 0.827 0.986
O 2i 0.432 0.608 0.011
O 2i 0.833 0.991 0.857
O 2i 0.728 0.506 0.406
Ti has 4 or 6 O at 1.80–2.17 Å, not counting any longer bonds; O–O contacts of 1.21 Å; Ti–Ti contacts of 3.03–3.04 Å.

The lowest states of the two searches for TiXe3O5, in the potential:
group  atoms  Å³/atom  meV/atom
P1        54    28.90       0.0
P1        54    28.88       0.5
P1        54    28.96       0.6
P1        54    28.91       0.7
P1        54    29.84       0.8
P1        54    29.48       1.2
P1        36    31.57      71.6
P1        36    31.71      72.1
P1        36    32.69      72.4
P1        36    32.73      72.5
P1        36    32.21      73.1
P1        36    33.34      73.1

The lowest of them:
P1; a 3.859, b 8.879, c 45.642, α 93.4, β 91.5, γ 90.0
Ti 0.971 0.938 0.444
Ti 0.456 0.091 0.397
Ti 0.971 0.271 0.444
Ti 0.456 0.424 0.398
Ti 0.971 0.604 0.444
Ti 0.457 0.757 0.397
Xe 0.019 0.916 0.602
Xe 0.131 0.385 0.855
Xe 0.666 0.184 0.176
Xe 0.154 0.409 0.103
Xe 0.640 0.142 0.925
Xe 0.555 0.191 0.674
Xe 0.498 0.144 0.532
Xe 0.650 0.660 0.924
Xe 0.188 0.453 0.248
Xe 0.666 0.674 0.177
Xe 0.156 0.432 0.992
Xe 0.019 0.414 0.601
Xe 0.497 0.642 0.530
Xe 0.603 0.133 0.785
Xe 0.193 0.949 0.247
Xe 0.131 0.906 0.108
Xe 0.117 0.875 0.851
Xe 0.530 0.682 0.670
O 0.669 0.397 0.315
O 0.939 0.069 0.329
O 0.082 0.948 0.723
O 0.039 0.841 0.738
O 0.449 0.250 0.375
O 0.960 0.094 0.409
O 0.978 0.111 0.466
O 0.569 0.090 0.051
O 0.680 0.198 0.040
O 0.467 0.934 0.432
O 0.761 0.726 0.305
O 0.939 0.400 0.329
O 0.988 0.498 0.730
O 0.133 0.394 0.741
O 0.450 0.584 0.375
O 0.960 0.428 0.410
O 0.978 0.445 0.467
O 0.719 0.750 0.034
O 0.618 0.664 0.051
O 0.467 0.268 0.432
O 0.672 0.064 0.314
O 0.959 0.733 0.326
O 0.518 0.677 0.781
O 0.644 0.575 0.794
O 0.449 0.917 0.374
O 0.960 0.761 0.409
O 0.978 0.778 0.467
O 0.200 0.880 0.984
O 0.075 0.991 0.996
O 0.467 0.601 0.432
Ti has 6 O at 1.81–2.15 Å; O–O contacts of 1.21 Å; Ti–Ti contacts of 2.96 Å.
